# A pull to the peak of the stress for F2-1: K3AgSe2O6

Its self-consistent runs. A gap that is reported also takes in k-points off these meshes
| Program | Functional | Cutoff (eV) | Cell | Å³/atom | k-points | Energy (eV) | Band edges on its mesh (eV) | Pressure (GPa) | Largest force (eV/Å) |
| --- | --- | --- | --- | --- | --- | --- | --- | --- | --- |
| Our DFT code | r2scan+rvv10 | 500 | K9Ag3Se6O18 | 17.440 | 16 | −79773.87964 | 5.3361 8.5776 | −0.084 | 0.0017 |
| Our DFT code | r2scan+rvv10 | 500 | K9Ag3Se6O18 | 17.615 | 16 | −79773.86853 | 5.2184 8.4603 | −0.447 | 0.0024 |
| Our DFT code | r2scan+rvv10 | 500 | K9Ag3Se6O18 | 17.615 | 16 | −79773.86715 | 5.2367 8.4606 | −0.471 | 0.0015 |
| Our DFT code | r2scan+rvv10 | 500 | K9Ag3Se6O18 | 17.439 | 16 | −79773.87195 | 5.3383 8.5535 | −0.065 | 0.0013 |
| Our DFT code | r2scan+rvv10 | 500 | K9Ag3Se6O18 | 17.439 | 16 | −79773.87467 | 5.3358 8.5508 | −0.067 | 0.0017 |
| Our DFT code | r2scan+rvv10 | 500 | K9Ag3Se6O18 | 17.439 | 16 | −79773.87406 | 5.3294 8.5574 | −0.145 | 0.0025 |
| Our DFT code | r2scan+rvv10 | 500 | K9Ag3Se6O18 | 17.448 | 16 | −79773.87985 | 5.3307 8.5721 | −0.092 | 0.0021 |
| Our DFT code | r2scan+rvv10 | 500 | K9Ag3Se6O18 | 17.691 | 16 | −79773.80794 | 5.1335 8.4318 | −0.286 | 0.0015 |
| Our DFT code | r2scan+rvv10 | 500 | K9Ag3Se6O18 | 17.704 | 16 | −79773.80849 | 5.1273 8.4316 | −0.317 | 0.0022 |
| Our DFT code | r2scan+rvv10 | 500 | K9Ag3Se6O18 | 18.024 | 16 | −79773.61151 | 4.8781 8.2650 | −0.541 | 0.0011 |
| Our DFT code | r2scan+rvv10 | 500 | K9Ag3Se6O18 | 18.032 | 16 | −79773.61178 | 4.8742 8.2628 | −0.551 | 0.0019 |
| Our DFT code | r2scan+rvv10 | 500 | K9Ag3Se6O18 | 18.336 | 16 | −79773.32464 | 4.6628 8.1111 | −0.704 | 0.0011 |
| Our DFT code | r2scan+rvv10 | 500 | K9Ag3Se6O18 | 18.350 | 16 | −79773.32478 | 4.6553 8.1006 | −0.729 | 0.0019 |
| Our DFT code | r2scan+rvv10 | 500 | K9Ag3Se6O18 | 18.645 | 16 | −79772.98841 | 4.4764 7.9127 | −0.684 | 0.0023 |
| Our DFT code | r2scan+rvv10 | 500 | K9Ag3Se6O18 | 18.670 | 16 | −79772.99831 | 4.4768 7.8957 | −0.691 | 0.0010 |
| Our DFT code | r2scan+rvv10 | 500 | K9Ag3Se6O18 | 18.696 | 16 | −79773.01415 | 4.4807 7.8516 | −0.727 | 0.0014 |
| Our DFT code | r2scan+rvv10 | 500 | K9Ag3Se6O18 | 18.627 | 16 | −79773.01587 | 4.5108 7.9054 | −0.655 | 0.0008 |
| Our DFT code | r2scan+rvv10 | 500 | K9Ag3Se6O18 | 18.629 | 16 | −79773.01740 | 4.5092 7.8961 | −0.651 | 0.0024 |
| Our DFT code | r2scan+rvv10 | 500 | K9Ag3Se6O18 | 18.194 | 16 | −79773.47797 | 4.7606 8.1792 | −0.654 | 0.0008 |
| Our DFT code | r2scan+rvv10 | 500 | K9Ag3Se6O18 | 18.498 | 16 | −79773.15517 | 4.5729 7.9955 | −0.623 | 0.0016 |
| Our DFT code | r2scan+rvv10 | 500 | K9Ag3Se6O18 | 18.519 | 16 | −79773.15578 | 4.5594 7.9825 | −0.680 | 0.0011 |
| Our DFT code | r2scan+rvv10 | 500 | K9Ag3Se6O18 | 18.529 | 16 | −79773.15617 | 4.5478 7.9797 | −0.704 | 0.0010 |
| Our DFT code | r2scan+rvv10 | 500 | K9Ag3Se6O18 | 18.555 | 16 | −79773.15704 | 4.5170 7.9728 | −0.769 | 0.0012 |
| Our DFT code | r2scan+rvv10 | 500 | K9Ag3Se6O18 | 18.543 | 16 | −79773.15766 | 4.5263 7.9859 | −0.772 | 0.0008 |
| Our DFT code | r2scan+rvv10 | 500 | K9Ag3Se6O18 | 18.524 | 16 | −79773.15776 | 4.5358 7.9959 | −0.739 | 0.0015 |
| Our DFT code | r2scan+rvv10 | 500 | K9Ag3Se6O18 | 18.581 | 16 | −79773.08352 | 4.5425 7.9300 | −0.649 | 0.0009 |
| Our DFT code | r2scan+rvv10 | 500 | K9Ag3Se6O18 | 18.565 | 16 | −79773.08586 | 4.5527 7.9297 | −0.646 | 0.0020 |
| Our DFT code | r2scan+rvv10 | 500 | K9Ag3Se6O18 | 18.555 | 16 | −79773.08595 | 4.5565 7.9364 | −0.628 | 0.0007 |
